# Searches of neighbouring compositions: Nb2V6SnO21

DFT here is VASP in r²SCAN+rVV10. “The potential” is a learned interatomic potential.

NbV3O10, as DFT relaxed it:
Cmm2; a 7.218, b 23.960, c 4.055, α 90.0, β 90.0, γ 90.0
Nb 4e 0.000 0.822 0.917
V 8f 0.250 0.572 0.105
V 4e 0.000 0.671 0.894
O 8f 0.251 0.572 0.495
O 4e 0.000 0.670 0.504
O 4e 0.000 0.821 0.481
O 8f 0.244 0.655 0.998
O 4e 0.000 0.587 0.005
O 4e 0.000 0.911 0.008
O 4d 0.248 0.000 0.007
O 4e 0.000 0.743 0.987
Nb has 6 O at 1.77–2.29 Å; V has 5 O at 1.58–2.06 Å, not counting any longer bonds.

The relaxation of NbV3O10 on the coarser k-mesh, printed by the script:
step   energy/eV  volume/Å³  force/(eV/Å)  pressure/GPa  cycles
   1  -334.53058    354.078         0.361        -0.694      12
   2  -334.55383    352.902        0.0384        -0.015      15
   3   -334.6519    352.902         0.127        -0.103      12
   4  -334.66185    351.422        0.0814        -0.001      15
   5  -334.66259    350.595        0.0178         0.037      15

VASP's OSZICAR for NbV3O10, on the final 6×4×2 k-mesh:
       N       E                     dE             d eps       ncg     rms          rms(c)
DAV:   1    -0.334907969671E+03   -0.33491E+03   -0.62247E+00 10712   0.224E+01    0.210E+01
DAV:   2    -0.334814338391E+03    0.93631E-01   -0.11028E+00 11136   0.184E+01    0.955E+00
DAV:   3    -0.335330915082E+03   -0.51658E+00   -0.14798E+00 10848   0.274E+01    0.659E+00
DAV:   4    -0.334648518649E+03    0.68240E+00   -0.51329E-01 10896   0.149E+01    0.756E-01
DAV:   5    -0.334665394606E+03   -0.16876E-01   -0.15208E-01 11136   0.267E+00    0.116E+00
DAV:   6    -0.334664407036E+03    0.98757E-03   -0.14212E-02 10904   0.141E+00    0.927E-01
DAV:   7    -0.334664218509E+03    0.18853E-03   -0.22932E-03 11168   0.615E-01    0.687E-01
DAV:   8    -0.334664069831E+03    0.14868E-03   -0.96384E-04 10840   0.334E-01    0.146E-01
DAV:   9    -0.334664022923E+03    0.46909E-04   -0.41691E-04 11176   0.191E-01    0.533E-02
DAV:  10    -0.334664024421E+03   -0.14988E-05   -0.10474E-04  9576   0.927E-02    0.316E-02
DAV:  11    -0.334664020601E+03    0.38204E-05   -0.12195E-05  5384   0.456E-02
   1 F= -.33466402E+03 E0= -.33466402E+03  d E =-.333506E-24

NbVSnO7, as DFT relaxed it:
Cc; a 17.057, b 4.811, c 5.563, α 90.0, β 91.1, γ 90.0
Nb 4a 0.094 0.756 0.335
V 4a 0.400 0.254 0.142
Sn 4a 0.253 0.254 0.504
O 4a 0.074 0.562 0.604
O 4a 0.144 0.069 0.503
O 4a 0.209 0.413 0.812
O 4a 0.298 0.912 0.695
O 4a 0.361 0.549 0.995
O 4a 0.423 0.055 0.920
O 4a 0.494 0.387 0.240
Nb has 6 O at 1.80–2.21 Å; V has 5 O at 1.62–2.18 Å, not counting any longer bonds; Sn has 6 O at 2.04–2.09 Å.

The relaxation of NbVSnO7 on the coarser k-mesh, printed by the script:
step   energy/eV  volume/Å³  force/(eV/Å)  pressure/GPa  cycles
   1  -262.35049    227.196        0.4298          1.45      19
   2  -262.35127    226.785        0.1921        -0.292      16
   3  -262.34465    229.513        0.3891        -0.858      15
   4  -262.39197    228.295         0.045        -0.045      15
   5  -262.39156    227.954        0.0432        -0.018      14
   6  -262.39328    228.037        0.0074         0.186      14
   7  -262.39327      228.3        0.0084        -0.145      19
   8  -262.39337    228.187        0.0024        -0.101      17

VASP's OSZICAR for NbVSnO7, on the final 5×4×3 k-mesh:
       N       E                     dE             d eps       ncg     rms          rms(c)
DAV:   1    -0.278084854154E+03   -0.27808E+03   -0.21220E+01 12940   0.854E+01    0.468E+01
DAV:   2    -0.307568404714E+03   -0.29484E+02   -0.20219E+02 11436   0.414E+02    0.376E+01
DAV:   3    -0.272368798734E+03    0.35200E+02   -0.47364E+01 12584   0.890E+01    0.222E+01
DAV:   4    -0.262422906818E+03    0.99459E+01   -0.12467E+01 12780   0.552E+01    0.603E+00
DAV:   5    -0.262386427411E+03    0.36479E-01   -0.36808E+00 13132   0.187E+01    0.309E+00
DAV:   6    -0.262938532165E+03   -0.55210E+00   -0.10683E+00 12828   0.208E+01    0.696E+00
DAV:   7    -0.262454225743E+03    0.48431E+00   -0.86681E-01 12852   0.251E+01    0.252E+00
DAV:   8    -0.262460447622E+03   -0.62219E-02   -0.20030E-01 12260   0.253E+00    0.224E+00
DAV:   9    -0.262396027552E+03    0.64420E-01   -0.36866E-02 12932   0.442E+00    0.782E-01
DAV:  10    -0.262404424965E+03   -0.83974E-02   -0.13742E-02 12764   0.123E+00    0.863E-01
DAV:  11    -0.262394987034E+03    0.94379E-02   -0.72274E-03 12844   0.180E+00    0.321E-01
DAV:  12    -0.262394265750E+03    0.72128E-03   -0.61756E-03 13222   0.954E-01    0.173E-01
DAV:  13    -0.262394285824E+03   -0.20074E-04   -0.53543E-04 10980   0.284E-01    0.970E-02
DAV:  14    -0.262394407793E+03   -0.12197E-03   -0.30427E-04 12153   0.288E-01    0.125E-01
DAV:  15    -0.262394256635E+03    0.15116E-03   -0.68367E-05 10404   0.180E-01    0.694E-02
DAV:  16    -0.262394267853E+03   -0.11218E-04   -0.10603E-05  5985   0.531E-02    0.632E-02
DAV:  17    -0.262394214684E+03    0.53169E-04   -0.67121E-05  9916   0.161E-01    0.127E-02
DAV:  18    -0.262394214466E+03    0.21800E-06   -0.14661E-05  6430   0.402E-02
   1 F= -.26239421E+03 E0= -.26239421E+03  d E =-.148068E-35

V2SnO6, as DFT relaxed it:
P1; a 4.579, b 5.502, c 7.613, α 86.4, β 89.0, γ 88.9
V 0.520 0.947 0.073
V 0.507 0.582 0.418
V 0.035 0.441 0.098
V 0.476 0.237 0.745
Sn 0.993 0.079 0.411
Sn 0.990 0.734 0.754
O 0.306 0.285 0.523
O 0.671 0.874 0.310
O 0.786 0.390 0.307
O 0.197 0.127 0.174
O 0.312 0.945 0.851
O 0.677 0.533 0.643
O 0.790 0.050 0.655
O 0.193 0.767 0.512
O 0.286 0.622 0.185
O 0.698 0.194 0.988
O 0.787 0.694 0.993
O 0.205 0.428 0.863
V has 5 or 6 O at 1.69–2.13 Å (uncounted ones from 2.22); Sn has 6 O at 2.02–2.07 Å; V–V contacts of 2.89 Å.

The relaxation of V2SnO6 on the coarser k-mesh, printed by the script:
step   energy/eV  volume/Å³  force/(eV/Å)  pressure/GPa  cycles
   1  -224.39466    191.239        0.3989         1.332      22
   2  -224.43219    191.478        0.1322         0.082      15
   3   -224.4291    191.469        0.0731        -0.217      16
   4  -224.43609    191.426        0.0418        -0.019      15
   5  -224.43663     191.37        0.0102          0.02      15

VASP's OSZICAR for V2SnO6, on the final 5×4×3 k-mesh:
       N       E                     dE             d eps       ncg     rms          rms(c)
DAV:   1     0.400115835842E+04    0.40012E+04   -0.62777E+04 20209   0.850E+03
DAV:   2     0.101633571136E+04   -0.29848E+04   -0.28036E+04 22658   0.211E+03
DAV:   3     0.253946610974E+02   -0.99094E+03   -0.92668E+03 23159   0.895E+02
DAV:   4    -0.254682486218E+03   -0.28008E+03   -0.26319E+03 23591   0.539E+02
DAV:   5    -0.317065302347E+03   -0.62383E+02   -0.59940E+02 24296   0.334E+02
DAV:   6    -0.331285788800E+03   -0.14220E+02   -0.13598E+02 24552   0.157E+02    0.586E+01
DAV:   7    -0.226767564025E+03    0.10452E+03   -0.12123E+02 23472   0.154E+02    0.325E+01
DAV:   8    -0.223688931270E+03    0.30786E+01   -0.58658E+01 24546   0.126E+02    0.271E+01
DAV:   9    -0.223929282220E+03   -0.24035E+00   -0.13497E+01 23728   0.534E+01    0.244E+01
DAV:  10    -0.224074285865E+03   -0.14500E+00   -0.16334E+00 23992   0.233E+01    0.214E+01
DAV:  11    -0.224517243318E+03   -0.44296E+00   -0.47950E+00 23816   0.664E+01    0.789E+00
DAV:  12    -0.224408281061E+03    0.10896E+00   -0.12243E+00 24512   0.188E+01    0.493E+00
DAV:  13    -0.224438492564E+03   -0.30212E-01   -0.28397E-01 24536   0.116E+01    0.278E+00
DAV:  14    -0.224444156181E+03   -0.56636E-02   -0.97208E-02 24504   0.633E+00    0.129E+00
DAV:  15    -0.224437214215E+03    0.69420E-02   -0.27518E-02 24544   0.376E+00    0.584E-01
DAV:  16    -0.224437338038E+03   -0.12382E-03   -0.15459E-02 24552   0.231E+00    0.305E-01
DAV:  17    -0.224437456709E+03   -0.11867E-03   -0.33968E-03 24192   0.100E+00    0.179E-01
DAV:  18    -0.224437417129E+03    0.39581E-04   -0.73549E-04 24552   0.510E-01    0.946E-02
DAV:  19    -0.224437479770E+03   -0.62641E-04   -0.19910E-04 22688   0.232E-01    0.629E-02
DAV:  20    -0.224437516234E+03   -0.36464E-04   -0.46493E-05 15600   0.159E-01    0.320E-02
DAV:  21    -0.224437524859E+03   -0.86247E-05   -0.59676E-05 17720   0.832E-02    0.141E-02
DAV:  22    -0.224437524319E+03    0.54042E-06   -0.38015E-06 10040   0.575E-02
   1 F= -.22443752E+03 E0= -.22443752E+03  d E =-.308872E-12  mag=     4.0001

NbV5O14, as DFT relaxed it:
P1; a 4.662, b 5.332, c 8.627, α 89.3, β 75.7, γ 89.4
Nb 0.863 0.826 0.799
V 0.045 0.526 0.491
V 0.522 0.037 0.502
V 0.324 0.321 0.823
V 0.141 0.158 0.213
V 0.661 0.659 0.200
O 0.502 0.577 0.852
O 0.619 0.099 0.847
O 0.084 0.483 0.707
O 0.221 0.999 0.705
O 0.780 0.793 0.579
O 0.652 0.295 0.565
O 0.361 0.702 0.419
O 0.220 0.202 0.414
O 0.795 0.011 0.294
O 0.915 0.513 0.294
O 0.362 0.919 0.158
O 0.479 0.421 0.157
O 0.098 0.253 0.005
O 0.888 0.744 0.014
Nb has 6 O at 1.82–2.15 Å; V has 5 or 6 O at 1.63–2.17 Å (uncounted ones from 2.19).

The relaxation of NbV5O14 on the coarser k-mesh, printed by the script:
step   energy/eV  volume/Å³  force/(eV/Å)  pressure/GPa  cycles
   1  -238.03472    210.359        0.7126        -0.733       5
   2  -238.09862    207.677        0.2759        -0.067      14
   3  -238.08141     207.72        0.2476         0.544      15
   4  -238.11443    207.839        0.0717         0.163      14
   5  -238.11532    207.792        0.0332        -0.001      14
   6  -238.11555    207.734        0.0141         0.003      15

VASP's OSZICAR for NbV5O14, on the final 5×5×3 k-mesh:
       N       E                     dE             d eps       ncg     rms          rms(c)
DAV:   1     0.458677235200E+04    0.45868E+04   -0.77679E+04 18048   0.219E+03
DAV:   2     0.694561051806E+03   -0.38922E+04   -0.37411E+04 22224   0.125E+03
DAV:   3    -0.179374167045E+03   -0.87394E+03   -0.80215E+03 30920   0.665E+02
DAV:   4    -0.355299207603E+03   -0.17593E+03   -0.16559E+03 31040   0.347E+02
DAV:   5    -0.379560038627E+03   -0.24261E+02   -0.23787E+02 31680   0.123E+02
DAV:   6    -0.382888521633E+03   -0.33285E+01   -0.32573E+01 31224   0.364E+01    0.100E+02
DAV:   7    -0.248476730123E+03    0.13441E+03   -0.62769E+01 28576   0.111E+02    0.490E+01
DAV:   8    -0.245872871944E+03    0.26039E+01   -0.12181E+02 30400   0.122E+02    0.398E+01
DAV:   9    -0.244024766070E+03    0.18481E+01   -0.16437E+01 31008   0.462E+01    0.368E+01
DAV:  10    -0.243624974839E+03    0.39979E+00   -0.14217E+00 31352   0.104E+01    0.377E+01
DAV:  11    -0.244123352330E+03   -0.49838E+00   -0.27537E-01 32024   0.462E+00    0.381E+01
DAV:  12    -0.242746358798E+03    0.13770E+01   -0.25675E+00 29096   0.144E+01    0.284E+01
DAV:  13    -0.239230213564E+03    0.35161E+01   -0.43047E+00 30752   0.361E+01    0.195E+01
DAV:  14    -0.239036937115E+03    0.19328E+00   -0.34619E+00 30512   0.279E+01    0.135E+01
DAV:  15    -0.238693719414E+03    0.34322E+00   -0.37028E-01 31176   0.584E+00    0.147E+01
DAV:  16    -0.238398912272E+03    0.29481E+00   -0.38166E-01 30456   0.723E+00    0.140E+01
DAV:  17    -0.238246336923E+03    0.15258E+00   -0.20074E-01 31136   0.370E+00    0.136E+01
DAV:  18    -0.238243296787E+03    0.30401E-02   -0.34746E-02 32096   0.165E+00    0.119E+01
DAV:  19    -0.238187559838E+03    0.55737E-01   -0.24177E-02 29472   0.164E+00    0.113E+01
DAV:  20    -0.238154049670E+03    0.33510E-01   -0.25696E-02 29928   0.120E+00    0.947E+00
DAV:  21    -0.238124853832E+03    0.29196E-01   -0.28346E-02 30432   0.109E+00    0.713E+00
DAV:  22    -0.238101339612E+03    0.23514E-01   -0.59451E-02 29888   0.237E+00    0.483E+00
DAV:  23    -0.238103682886E+03   -0.23433E-02   -0.31604E-02 30208   0.165E+00    0.277E+00
DAV:  24    -0.238103763130E+03   -0.80245E-04   -0.31082E-03 29328   0.516E-01    0.270E+00
DAV:  25    -0.238108233992E+03   -0.44709E-02   -0.45128E-03 29632   0.594E-01    0.203E+00
DAV:  26    -0.238114982025E+03   -0.67480E-02   -0.63769E-03 30360   0.655E-01    0.140E+00
DAV:  27    -0.238115889495E+03   -0.90747E-03   -0.24141E-03 30440   0.544E-01    0.132E+00
DAV:  28    -0.238116688940E+03   -0.79944E-03   -0.20223E-03 30736   0.287E-01    0.150E+00
DAV:  29    -0.238116852330E+03   -0.16339E-03   -0.53436E-04 29504   0.242E-01    0.133E+00
DAV:  30    -0.238117015443E+03   -0.16311E-03   -0.34735E-04 30496   0.137E-01    0.132E+00
DAV:  31    -0.238116927549E+03    0.87894E-04   -0.50709E-05 25072   0.822E-02    0.113E+00
DAV:  32    -0.238116774914E+03    0.15263E-03   -0.13581E-04 27904   0.107E-01    0.908E-01
DAV:  33    -0.238116722750E+03    0.52164E-04   -0.65728E-05 22680   0.738E-02    0.647E-01
DAV:  34    -0.238116670869E+03    0.51881E-04   -0.21319E-04 29664   0.108E-01    0.384E-01
DAV:  35    -0.238116666327E+03    0.45422E-05   -0.15833E-05 14160   0.684E-02
   1 F= -.23811667E+03 E0= -.23811667E+03  d E =-.233418E-15  mag=     2.0002

V2O5, as DFT relaxed it:
Pmmn (origin choice 1); a 3.535, b 11.566, c 4.216, α 90.0, β 90.0, γ 90.0
V 4e 0.000 0.148 0.889
O 2a 0.000 0.000 0.994
O 4e 0.000 0.147 0.514
O 4e 0.500 0.181 0.997
V has 5 O at 1.58–2.03 Å, not counting any longer bonds.

The relaxation of V2O5 on the coarser k-mesh, printed by the script:
step   energy/eV  volume/Å³  force/(eV/Å)  pressure/GPa  cycles
   1  -155.85503    175.729        0.9727        -3.795      15
   2  -155.86744    172.226        0.9131         -2.75      12
   3  -155.90783     172.54        0.1343        -0.494      11
   4  -155.90942    172.878        0.0607         0.058      11
   5  -155.90987    172.378        0.0052         0.057      11

VASP's OSZICAR for V2O5, on the final 7×6×2 k-mesh:
       N       E                     dE             d eps       ncg     rms          rms(c)
DAV:   1    -0.158293196885E+03   -0.15829E+03   -0.44967E+00  8780   0.592E+01    0.116E+01
DAV:   2    -0.159084820482E+03   -0.79162E+00   -0.77866E+00  9096   0.842E+01    0.171E+01
DAV:   3    -0.155965294590E+03    0.31195E+01   -0.21820E+00  8944   0.608E+01    0.175E+00
DAV:   4    -0.155945408929E+03    0.19886E-01   -0.48980E-01  8976   0.554E+00    0.153E+00
DAV:   5    -0.155911214878E+03    0.34194E-01   -0.35977E-02  9376   0.473E+00    0.421E-01
DAV:   6    -0.155918950405E+03   -0.77355E-02   -0.24172E-02  9376   0.313E+00    0.796E-01
DAV:   7    -0.155912240667E+03    0.67097E-02   -0.54972E-03  9200   0.227E+00    0.275E-01
DAV:   8    -0.155912256489E+03   -0.15822E-04   -0.10601E-03  8968   0.288E-01    0.193E-01
DAV:   9    -0.155912001415E+03    0.25507E-03   -0.26194E-04  8968   0.332E-01    0.113E-01
DAV:  10    -0.155911956457E+03    0.44958E-04   -0.56859E-05  8024   0.788E-02    0.892E-02
DAV:  11    -0.155911884208E+03    0.72250E-04   -0.10228E-04  8692   0.196E-01    0.268E-02
DAV:  12    -0.155911880775E+03    0.34326E-05   -0.13536E-05  5024   0.466E-02
   1 F= -.15591188E+03 E0= -.15591188E+03  d E =-.623038E-29

SnO2, as DFT relaxed it:
P42/mnm; a 4.747, b 4.747, c 3.201, α 90.0, β 90.0, γ 90.0
Sn 2a 0.500 0.500 0.500
O 4f 0.194 0.806 0.500
Sn has 6 O at 2.05–2.06 Å.

The relaxation of SnO2 on the coarser k-mesh, printed by the script:
step  energy/eV  volume/Å³  force/(eV/Å)  pressure/GPa  cycles
   1  -83.33598     72.544         0.046        -0.988       8
   2  -83.33777      72.13        0.0026         0.104       9

VASP's OSZICAR for SnO2, on the final 7×5×5 k-mesh:
       N       E                     dE             d eps       ncg     rms          rms(c)
DAV:   1    -0.833413162231E+02   -0.83341E+02   -0.18655E+00  4016   0.263E+01    0.229E+00
DAV:   2    -0.833386067371E+02    0.27095E-02   -0.93644E-02  3664   0.920E+00    0.171E+00
DAV:   3    -0.833402153889E+02   -0.16087E-02   -0.98890E-03  3568   0.102E+00    0.622E-01
DAV:   4    -0.833404517520E+02   -0.23636E-03   -0.79147E-04  3856   0.842E-01    0.624E-02
DAV:   5    -0.833404766336E+02   -0.24882E-04   -0.13188E-04  3952   0.105E-01    0.180E-02
DAV:   6    -0.833404737198E+02    0.29138E-05   -0.38391E-06  3296   0.110E-01    0.542E-03
DAV:   7    -0.833404729011E+02    0.81864E-06   -0.53228E-07  2224   0.149E-02
   1 F= -.83340473E+02 E0= -.83340473E+02  d E =-.138648E-38

VO2, as DFT relaxed it:
P42/mnm; a 4.529, b 4.529, c 2.826, α 90.0, β 90.0, γ 90.0
V 2b 0.000 0.000 0.500
O 4g 0.700 0.700 0.500
V has 6 O at 1.91–1.92 Å; V–V contacts of 2.83 Å.

The relaxation of VO2 on the coarser k-mesh, printed by the script:
step  energy/eV  volume/Å³  force/(eV/Å)  pressure/GPa  cycles
   1   -70.8206     58.751        0.0081        -3.269      24
   2  -70.82865     57.978        0.0205        -0.143      11
   3  -70.82876     57.958        0.0141         0.106      12
   4  -70.82875     57.966        0.0004        -0.022      12

VASP's OSZICAR for VO2, on the final 12×7×7 k-mesh:
       N       E                     dE             d eps       ncg     rms          rms(c)
DAV:   1     0.103378274286E+04    0.10338E+04   -0.28237E+04 21722   0.201E+03
DAV:   2     0.349279072306E+02   -0.99885E+03   -0.93655E+03 24716   0.106E+03
DAV:   3    -0.105545123205E+03   -0.14047E+03   -0.13057E+03 31932   0.407E+02
DAV:   4    -0.114070156075E+03   -0.85250E+01   -0.82978E+01 32816   0.120E+02
DAV:   5    -0.114373478071E+03   -0.30332E+00   -0.29553E+00 31480   0.198E+01
DAV:   6    -0.114390034424E+03   -0.16556E-01   -0.16357E-01 32128   0.418E+00    0.306E+01
DAV:   7    -0.744908576452E+02    0.39899E+02   -0.17748E+01 29972   0.927E+01    0.173E+01
DAV:   8    -0.727595596133E+02    0.17313E+01   -0.24191E+01 33016   0.103E+02    0.193E+01
DAV:   9    -0.709694761767E+02    0.17901E+01   -0.52854E+00 31640   0.725E+01    0.118E+01
DAV:  10    -0.710701483624E+02   -0.10067E+00   -0.12240E+00 32544   0.192E+01    0.129E+01
DAV:  11    -0.717678166349E+02   -0.69767E+00   -0.29851E+00 31508   0.209E+01    0.838E+00
DAV:  12    -0.709839957796E+02    0.78382E+00   -0.18013E+00 31832   0.363E+01    0.408E+00
DAV:  13    -0.708922934565E+02    0.91702E-01   -0.30897E-01 32360   0.704E+00    0.188E+00
DAV:  14    -0.708672108189E+02    0.25083E-01   -0.91576E-02 31472   0.543E+00    0.163E+00
DAV:  15    -0.708452256416E+02    0.21985E-01   -0.14556E-02 32332   0.291E+00    0.994E-01
DAV:  16    -0.708378687692E+02    0.73569E-02   -0.12334E-02 31852   0.218E+00    0.384E-01
DAV:  17    -0.708369863434E+02    0.88243E-03   -0.23383E-03 32804   0.112E+00    0.125E-01
DAV:  18    -0.708369052278E+02    0.81116E-04   -0.60942E-04 31392   0.464E-01    0.692E-02
DAV:  19    -0.708369127130E+02   -0.74852E-05   -0.16579E-04 32312   0.311E-01    0.281E-02
DAV:  20    -0.708369099285E+02    0.27846E-05   -0.23971E-05 26544   0.998E-02    0.142E-02
DAV:  21    -0.708369063913E+02    0.35372E-05   -0.47009E-06 15208   0.427E-02    0.117E-02
DAV:  22    -0.708369093846E+02   -0.29933E-05   -0.83291E-06 20860   0.902E-02    0.104E-02
DAV:  23    -0.708369070392E+02    0.23454E-05   -0.19223E-06 12612   0.503E-02    0.669E-03
DAV:  24    -0.708369073745E+02   -0.33534E-06   -0.23907E-06 13180   0.228E-02
   1 F= -.70836907E+02 E0= -.70830009E+02  d E =-.137975E-01  mag=     2.0000

V6O13, as DFT relaxed it:
C2/m; a 11.836, b 3.653, c 10.094, α 90.0, β 100.7, γ 90.0
V 4i 0.790 0.500 0.637
V 4i 0.588 0.000 0.637
V 4i 0.647 0.000 0.999
O 4i 0.614 0.000 0.804
O 4i 0.823 0.500 0.802
O 4i 0.937 0.500 0.592
O 4i 0.620 0.500 0.614
O 4i 0.748 0.500 0.407
O 2b 0.000 0.500 0.000
O 4i 0.680 0.500 0.001
V has 5 or 6 O at 1.64–2.07 Å, not counting any longer bonds.

The relaxation of V6O13 on the coarser k-mesh, printed by the script:
step   energy/eV  volume/Å³  force/(eV/Å)  pressure/GPa  cycles
   1  -219.86629    216.812        0.8642        -3.032       5
   2  -219.93081    214.147        0.3403          -0.1      12
   3  -219.93855     213.91        0.0918         0.397      14
   4  -219.94082    214.209        0.0814         0.145      14
   5  -219.94163    214.438        0.0434        -0.017      13
   6  -219.94188    214.476        0.0161        -0.085      15
   7  -219.94189    214.411        0.0064         0.009      16
   8  -219.93228    214.411        0.0086        -0.046       5
   9  -219.93232    214.366        0.0037         0.069      18

VASP's OSZICAR for V6O13, on the final 10×6×4 k-mesh:
       N       E                     dE             d eps       ncg     rms          rms(c)
DAV:   1     0.439586089111E+04    0.43959E+04   -0.74925E+04 55230   0.214E+03
DAV:   2     0.663411132822E+03   -0.37324E+04   -0.35842E+04 69660   0.125E+03
DAV:   3    -0.174283442640E+03   -0.83769E+03   -0.77202E+03 94480   0.696E+02
DAV:   4    -0.334080496156E+03   -0.15980E+03   -0.15096E+03 94460   0.338E+02
DAV:   5    -0.354200200084E+03   -0.20120E+02   -0.19629E+02 96230   0.116E+02
DAV:   6    -0.356722404440E+03   -0.25222E+01   -0.24415E+01 94820   0.323E+01    0.566E+01
DAV:   7    -0.229353393416E+03    0.12737E+03   -0.66994E+01 84900   0.113E+02    0.313E+01
DAV:   8    -0.227816515478E+03    0.15369E+01   -0.13418E+02 92100   0.125E+02    0.376E+01
DAV:   9    -0.228539349571E+03   -0.72283E+00   -0.14936E+01 89800   0.367E+01    0.364E+01
DAV:  10    -0.220725365704E+03    0.78140E+01   -0.76145E+00 93085   0.552E+01    0.282E+01
DAV:  11    -0.219590730695E+03    0.11346E+01   -0.43081E+00 93390   0.276E+01    0.284E+01
DAV:  12    -0.219058980680E+03    0.53175E+00   -0.61500E-01 96420   0.740E+00    0.361E+01
DAV:  13    -0.216562683582E+03    0.24963E+01   -0.40798E+00 92130   0.191E+01    0.715E+01
DAV:  14    -0.211681496258E+03    0.48812E+01   -0.62288E+00 94810   0.186E+01    0.113E+02
DAV:  15    -0.212116909904E+03   -0.43541E+00   -0.80936E-01 90680   0.121E+01    0.107E+02
DAV:  16    -0.212580679116E+03   -0.46377E+00   -0.21447E-01 94370   0.406E+00    0.102E+02
DAV:  17    -0.212518127991E+03    0.62551E-01   -0.26505E-02 92510   0.206E+00    0.103E+02
DAV:  18    -0.214044641973E+03   -0.15265E+01   -0.46403E-01 89760   0.476E+00    0.927E+01
DAV:  19    -0.219211439108E+03   -0.51668E+01   -0.10906E+01 94120   0.270E+01    0.306E+01
DAV:  20    -0.219669233809E+03   -0.45779E+00   -0.25027E+00 97070   0.145E+01    0.112E+01
DAV:  21    -0.219615624951E+03    0.53609E-01   -0.34858E-01 97650   0.545E+00    0.628E+00
DAV:  22    -0.219473653112E+03    0.14197E+00   -0.68438E-02 96820   0.324E+00    0.631E+00
DAV:  23    -0.219524820292E+03   -0.51167E-01   -0.11042E-02 91770   0.141E+00    0.626E+00
DAV:  24    -0.219778901465E+03   -0.25408E+00   -0.28398E-01 95250   0.685E+00    0.679E+00
DAV:  25    -0.219804968961E+03   -0.26067E-01   -0.50770E-01 94670   0.909E+00    0.889E+00
DAV:  26    -0.219854096050E+03   -0.49127E-01   -0.17540E-01 97490   0.403E+00    0.645E+00
DAV:  27    -0.219912393932E+03   -0.58298E-01   -0.11215E-01 93780   0.382E+00    0.222E+00
DAV:  28    -0.219903436036E+03    0.89579E-02   -0.28002E-02 98260   0.206E+00    0.224E+00
DAV:  29    -0.219936765303E+03   -0.33329E-01   -0.33447E-02 96720   0.265E+00    0.872E-01
DAV:  30    -0.219937584489E+03   -0.81919E-03   -0.26968E-02 95600   0.221E+00    0.659E-01
DAV:  31    -0.219939186428E+03   -0.16019E-02   -0.65043E-03 95920   0.781E-01    0.430E-01
DAV:  32    -0.219941981112E+03   -0.27947E-02   -0.60078E-03 94320   0.955E-01    0.248E-01
DAV:  33    -0.219942118283E+03   -0.13717E-03   -0.12033E-03 97600   0.450E-01    0.170E-01
DAV:  34    -0.219942080552E+03    0.37731E-04   -0.41763E-04 97800   0.281E-01    0.875E-02
DAV:  35    -0.219942020758E+03    0.59794E-04   -0.13799E-04 83410   0.132E-01    0.111E-01
DAV:  36    -0.219942073232E+03   -0.52474E-04   -0.67067E-05 71140   0.109E-01    0.878E-02
DAV:  37    -0.219942090085E+03   -0.16853E-04   -0.20326E-05 48580   0.799E-02    0.491E-02
DAV:  38    -0.219942091982E+03   -0.18975E-05   -0.10622E-05 41420   0.544E-02
   1 F= -.21994209E+03 E0= -.21993232E+03  d E =-.195382E-01  mag=     3.9990

The lowest states of the two searches for NbV5O14, in the potential:
group  atoms  Å³/atom  meV/atom
P1        20    10.52       0.0
P1        20    10.52       0.0
P1        40    10.54       0.7
P-1       20    13.23       0.7
P-1       20    13.23       0.7
P21       40    13.22       1.4
P1        20    10.55       1.6
P1        20    10.55       1.6
P1        40    10.52       1.7
P1        40    10.47       1.7
P1        20    10.49       1.9
P1        40    10.53       2.5

The lowest of them:
P1; a 4.691, b 5.348, c 8.654, α 89.2, β 75.7, γ 89.3
Nb 0.863 0.830 0.796
V 0.051 0.530 0.490
V 0.521 0.035 0.506
V 0.315 0.321 0.825
V 0.133 0.157 0.220
V 0.671 0.660 0.197
O 0.501 0.570 0.854
O 0.616 0.093 0.847
O 0.080 0.488 0.708
O 0.216 0.004 0.708
O 0.780 0.791 0.580
O 0.653 0.293 0.562
O 0.363 0.701 0.418
O 0.219 0.203 0.414
O 0.796 0.005 0.291
O 0.922 0.508 0.291
O 0.361 0.925 0.160
O 0.485 0.427 0.155
O 0.096 0.253 0.006
O 0.891 0.744 0.011
Nb has 6 O at 1.80–2.16 Å; V has 5 or 6 O at 1.63–2.17 Å (uncounted ones from 2.22).

The lowest states of the two searches for Nb2V6O19, in the potential:
group  atoms  Å³/atom  meV/atom
P1        54    13.27       0.0
P1        54    13.41       0.2
P1        27    13.24       4.3
P1        27    13.24       4.3
P1        54    13.50       5.2
P1        54    13.19       8.7
P1        54    13.25       9.4
P1        54    13.24       9.6
P1        27    13.27      10.4
P1        54    13.32      12.1
P1        27    14.08      13.5
P1        54    13.25      13.5

The lowest of them:
P1; a 7.525, b 10.361, c 10.417, α 97.0, β 107.6, γ 107.7
Nb 0.998 0.275 0.012
Nb 0.017 0.752 0.015
Nb 0.510 0.244 0.740
Nb 0.972 0.241 0.492
V 0.841 0.004 0.175
V 0.267 0.075 0.454
V 0.497 0.741 0.234
V 0.505 0.280 0.278
V 0.846 0.514 0.189
V 0.266 0.443 0.320
V 0.792 0.914 0.560
V 0.250 0.064 0.938
V 0.509 0.774 0.760
V 0.802 0.583 0.723
V 0.242 0.457 0.824
V 0.038 0.758 0.521
O 0.512 0.408 0.398
O 0.759 0.262 0.369
O 0.238 0.759 0.145
O 0.829 0.129 0.087
O 0.159 0.903 0.430
O 0.626 0.396 0.170
O 0.368 0.614 0.335
O 0.738 0.807 0.403
O 0.408 0.134 0.098
O 0.009 0.419 0.177
O 0.946 0.624 0.345
O 0.828 0.597 0.054
O 0.172 0.407 0.443
O 0.371 0.115 0.336
O 0.623 0.922 0.189
O 0.527 0.637 0.127
O 0.239 0.298 0.183
O 0.010 0.102 0.347
O 0.935 0.890 0.106
O 0.401 0.372 0.834
O 0.759 0.276 0.888
O 0.246 0.747 0.617
O 0.828 0.088 0.545
O 0.143 0.888 0.923
O 0.637 0.412 0.682
O 0.359 0.618 0.818
O 0.563 0.902 0.882
O 0.503 0.111 0.603
O 0.045 0.373 0.662
O 0.014 0.609 0.860
O 0.852 0.626 0.585
O 0.159 0.426 0.963
O 0.373 0.107 0.827
O 0.618 0.854 0.628
O 0.729 0.701 0.808
O 0.242 0.206 0.582
O 0.059 0.137 0.916
O 0.013 0.904 0.647
Nb has 5 or 6 O at 1.77–2.15 Å, not counting any longer bonds; V has 4 to 6 O at 1.57–2.04 Å, not counting any longer bonds; Nb–V contacts of 2.96–2.99 Å; V–V contacts of 2.88–2.90 Å.

The lowest states of the two searches for NbV3O10, in the potential:
group  atoms  Å³/atom  meV/atom
Cmm2      28    12.65       0.0
Cmm2      28    12.64       0.0
P1        28    11.43       0.8
P-1       28    12.64       0.9
P-1       28    12.64       1.2
C2/m      28    12.64       1.7
P1        28    11.43       2.2
P-1       28    12.34       3.5
P-1       28    12.67       3.7
P21       28    12.67       5.5
Pm        14    12.66       6.0
Cm        28    12.64       6.1

The lowest of them:
Cmm2; a 7.254, b 23.795, c 4.103, α 90.0, β 90.0, γ 90.0
Nb 4e 0.000 0.823 0.088
V 8f 0.750 0.572 0.894
V 4e 0.000 0.671 0.106
O 8f 0.749 0.572 0.508
O 4e 0.000 0.670 0.493
O 4e 0.000 0.822 0.516
O 8f 0.756 0.655 0.001
O 4e 0.000 0.587 0.994
O 4e 0.000 0.911 0.992
O 4d 0.751 0.000 0.997
O 4e 0.000 0.743 0.010
Nb has 5 O at 1.75–2.15 Å, not counting any longer bonds; V has 5 O at 1.58–2.04 Å, not counting any longer bonds.

The lowest states of the two searches for NbVSnO7, in the potential:
group  atoms  Å³/atom  meV/atom
Cc        20    11.36       0.0
Cc        20    11.36       0.0
P-1       20    11.30       9.0
P-1       20    11.30       9.0
C2        20    11.32      16.3
C2        20    11.32      16.3
P-1       20    12.18      30.3
P-1       20    12.18      30.3
C2        20    12.18      30.5
C2        20    12.18      30.5
P1        20    11.33      32.3
P1        20    11.33      32.3

The lowest of them:
Cc; a 17.007, b 4.805, c 5.561, α 90.0, β 91.0, γ 90.0
Nb 4a 0.095 0.757 0.335
V 4a 0.399 0.261 0.143
Sn 4a 0.253 0.252 0.502
O 4a 0.073 0.559 0.599
O 4a 0.144 0.068 0.505
O 4a 0.209 0.416 0.809
O 4a 0.298 0.916 0.697
O 4a 0.361 0.554 0.990
O 4a 0.424 0.060 0.925
O 4a 0.494 0.390 0.244
Nb has 6 O at 1.79–2.20 Å; V has 4 O at 1.62–1.94 Å; Sn has 6 O at 2.03–2.09 Å.

The lowest states of the two searches for V2Sn2O7, in the potential:
group  atoms  Å³/atom  meV/atom
P-1       22    11.20       0.0
P-1       22    11.20       0.0
P1        22    11.19       9.2
P1        22    11.19       9.2
P1        22    11.20       9.4
P1        22    11.19       9.4
P1        22    11.20       9.7
P1        22    11.20       9.7
P1        22    11.21      11.7
P1        22    11.21      11.7
P1        22    11.22      12.1
P1        22    11.22      12.1

The lowest of them:
P-1; a 5.696, b 7.052, c 7.184, α 64.4, β 71.8, γ 78.1
V 2i 0.188 0.095 0.259
V 2i 0.187 0.090 0.762
Sn 2i 0.720 0.359 0.917
Sn 2i 0.273 0.634 0.588
O 2i 0.026 0.166 0.020
O 2i 0.531 0.101 0.137
O 2i 0.167 0.778 0.301
O 2i 0.804 0.055 0.430
O 2i 0.394 0.521 0.853
O 2i 0.637 0.663 0.414
O 2i 0.912 0.614 0.737
V has 6 O at 1.88–2.16 Å; Sn has 6 O at 2.00–2.10 Å; V–V contacts of 2.79 Å.

The lowest states of the two searches for V2SnO6, in the potential:
group  atoms  Å³/atom  meV/atom
P1        18    10.62       0.0
P1        18    10.62       0.0
Pnnm      18    10.48       0.6
Pnnm      18    10.48       0.6
Pmn21     18    10.48       2.7
Pmn21     18    10.48       2.7
P-1       18    10.49       2.8
Pm        36    10.52       2.8
P21       18    10.45       2.9
P21       18    10.45       2.9
P21/c     36    10.47       2.9
P21/c     36    10.47       2.9

The lowest of them:
P1; a 4.586, b 5.490, c 7.616, α 86.3, β 88.6, γ 88.7
V 0.520 0.946 0.073
V 0.512 0.584 0.421
V 0.039 0.443 0.099
V 0.471 0.235 0.742
Sn 0.992 0.078 0.411
Sn 0.990 0.736 0.754
O 0.305 0.283 0.523
O 0.672 0.874 0.314
O 0.785 0.389 0.309
O 0.192 0.126 0.175
O 0.311 0.947 0.848
O 0.678 0.536 0.642
O 0.793 0.052 0.655
O 0.191 0.765 0.512
O 0.288 0.621 0.185
O 0.696 0.191 0.989
O 0.790 0.692 0.991
O 0.206 0.431 0.861
V has 5 or 6 O at 1.67–2.17 Å (uncounted ones from 2.21); Sn has 6 O at 2.00–2.07 Å; V–V contacts of 2.90 Å.

The lowest states of the two searches for Nb2Sn2O7, in the potential:
group  atoms  Å³/atom  meV/atom
Cc        22    14.25       0.0
Cc        22    14.13       0.4
P-1       22    14.53       2.2
P-1       22    14.04       3.8
C2/m      22    14.10       3.8
P-1       22    14.10       3.8
P1        22    15.20       5.4
P21/c     22    13.69       7.3
P-1       22    14.80       7.7
P-1       22    14.80       7.7
P21       22    14.92       7.7
P-1       22    13.81      10.6

The lowest of them:
Cc; a 23.021, b 4.987, c 5.524, α 90.0, β 98.7, γ 90.0
Nb 4a 0.542 0.769 0.594
Nb 4a 0.805 0.253 0.474
Sn 4a 0.924 0.260 0.962
Sn 4a 0.685 0.761 0.267
O 4a 0.884 0.405 0.607
O 4a 0.613 0.906 0.638
O 4a 0.726 0.087 0.472
O 4a 0.777 0.550 0.282
O 4a 0.998 0.486 0.835
O 4a 0.832 0.968 0.750
O 4a 0.545 0.511 0.340
Nb has 5 or 6 O at 1.75–2.14 Å, not counting any longer bonds; Sn has 3 or 4 O at 2.12–2.37 Å.

The lowest states of the two searches for V4O9, in the potential:
group  atoms  Å³/atom  meV/atom
C2/m      52    13.37       0.0
C2/m      52    13.37       0.0
Cmc21     52    13.35       4.2
P-1       52    13.77       4.7
P-1       52    13.77       4.7
C2/c      26    13.06       6.1
C2/c      26    13.09       6.1
C2        52    13.75       9.1
Cmc21     26    13.01       9.8
Cmc21     26    13.01       9.8
P21       26    10.82      16.1
P-1       26    10.74      16.4

The lowest of them:
C2/m; a 8.161, b 10.374, c 16.427, α 90.0, β 90.2, γ 90.0
V 4i 0.713 0.000 0.077
V 4i 0.367 0.000 0.153
V 4i 0.723 0.000 0.376
V 8j 0.521 0.714 0.353
V 8j 0.521 0.288 0.148
V 4i 0.650 0.000 0.608
O 8j 0.456 0.713 0.250
O 8j 0.620 0.631 0.906
O 8j 0.544 0.122 0.119
O 4i 0.316 0.000 0.019
O 8j 0.799 0.862 0.856
O 4i 0.746 0.000 0.279
O 4i 0.386 0.000 0.250
O 8j 0.202 0.140 0.357
O 8j 0.463 0.124 0.614
O 4i 0.311 0.000 0.487
O 8j 0.384 0.366 0.407
V has 4 or 5 O at 1.60–2.00 Å, not counting any longer bonds.
